# Powder patterns and thermal motion: Sn2B2OF8, polymorph F1

DFT here is VASP in r²SCAN+rVV10.

The nominal charges in Sn2B2OF8 are Sn +2, B +3, O -2 and F -1.

Conventional cell of polymorph F1 at 300 K, from DFT's static cell and the learned potential's expansion by zero-point and thermal motion together
Polymorph F1's values are those of ordering S3 (P1, 26 atoms) alone. It stands for 100% of the weight at 300 K, which is its own and that of any other orderings that weren't calculated and are assigned to it. It is periodic, so disorder among the sites isn't included.
| Space group | a (Å) | b | c | α (°) | β | γ |
| --- | --- | --- | --- | --- | --- | --- |
| P1 | 6.713 | 7.016 | 8.832 | 108.3 | 91.3 | 113.4 |

Its highest X-ray peaks from 2θ = 3.1° to 70°, simulated for a wavelength of 1.5406 Å and lines 0.12° wide, each given by the reflection that adds the most at its top, and how far the learned potential's own cell would shift that
| h k l | d (Å) | 2θ (°) | Peak's height (highest = 100) | Shift in 2θ (°) |
| --- | --- | --- | --- | --- |
| 1 −1 0 | 5.645 | 15.68 | 55 | −0.14 |
| 1 −1 1 | 5.089 | 17.41 | 100 | −0.13 |
| 1 0 −2 | 3.721 | 23.90 | 97 | −0.21 |
| 1 0 2 | 3.176 | 28.07 | 48 | −0.23 |
| 2 0 0 | 3.036 | 29.40 | 41 | −0.37 |
| 2 −3 2 | 2.145 | 42.09 | 34 | −0.30 |

Mean square displacements in F1 at 300 K, in the learned potential (Å²)
| B | O | F | Sn |
| --- | --- | --- | --- |
| 0.0188 | 0.0182 | 0.0275 | 0.0189 |

Limits and warnings
Texture, absorption, anomalous scattering and diffuse scattering are left out.
Each ordering is periodic, so lines that come only from its order would be weaker, broader or absent in a disordered sample.
Neutrons are strongly absorbed by natural B, and that absorption is left out.
With the force constants interpolated between the supercell's own wave vectors, F1 has imaginary modes down to 0.33i THz, which are left out of any sum that meets them. At q = (0, 1/8, 0) in the conventional cell's reciprocal axes, interpolation gives 0.33i THz, and a supercell that holds that wave vector gives 0.35 THz. So that mode is an artefact of the interpolation. False softness tends to overstate the atoms' thermal motion, and makes other values that hang on the lowest modes less sure.
In F1 41% of the rms force at 600 K isn't harmonic, so its values at that temperature and above are rough.
No separate long-range electric term is added to the phonons, so the splitting of longitudinal from transverse optical modes is missing at Γ and rough near it.
